# Carrier masses: CuBPbBr7, polymorph S11

The nominal charges in CuBPbBr7 are Cu +2, B +3, Pb +2 and Br -1.

Band edges (VASP, r²SCAN+U without spin–orbit coupling; interpolated by BoltzTraP2)
| State | Share that it stands for at 300 K | k-points | Valence top (eV) | Conduction bottom (eV) | Gap (eV) | Fit's miss at held-out points (meV) |
| --- | --- | --- | --- | --- | --- | --- |
| S11 | 1.00 | 342 | −0.145 | 0.898 | 1.043 | 1.4 |

Spins
U − J is 3.1 eV on Cu d, as fixed by matching HSE06's moment in this compound. The moments were started parallel, as in the lowest of the calculated orders that fit this cell, and the cell ended with 2.0 μB. That state is kept at every temperature. That parts the two spins' edges by 140 meV for holes and over 1.2 eV for electrons. Once heat disorders the moments both spins would count alike, which can double a band's effective density of states and add up to (k/e) ln 2 to the size of its Seebeck coefficient.

Effective masses at 300 K and a net doping of 10¹⁷ per cm³, in mₑ (BoltzTraP2; the conductivity mass is the harmonic mean of three perpendicular axes; k and [u v w], a lattice direction within 8°, refer to the cell that was run, which may be oblique and unlike the conventional one, and directions in round brackets are Cartesian in its frame; ± is the largest change with a tenth of the k-points left out)
| State | Carriers | Edge at k | Valleys there, with spin | Band's width (eV) | Conductivity mass | Lightest | Heaviest | Density-of-states mass |
| --- | --- | --- | --- | --- | --- | --- | --- | --- |
| S11 | holes | (0, 0, 0) | 1 | 0.61 | 1.02 ± 0.02 | 0.34 along [−1 1 0] | over 30 along [0 0 1] | 2.1 |
| S11 | electrons | (0.4, −0.125, 0), in a valley that is flat to 5 meV as far as (0, 0.5, 0) | 1 | 0.37 | 2.46 ± 0.01 | 0.83 along [−1 1 0] | over 30 along [0 0 1] | 5.5 |

The undoped crystal, with the gap for atoms at rest as these bands have it
| State | T (K) | Gap (eV) | N_c (per cm³) | N_v (per cm³) | Carriers of each kind (per cm³) |
| --- | --- | --- | --- | --- | --- |
| S11 | 300 | 1.04 | 3.2×10²⁰ | 7.6×10¹⁹ | 2.7×10¹¹ |
| S11 | 600 | 1.04 | 5.5×10²⁰ | 1.9×10²⁰ | 1.3×10¹⁶ |
| S11 | 900 | 1.04 | 7.4×10²⁰ | 3.8×10²⁰ | 6.3×10¹⁷ |

No mobility from the Boltzmann equation
For holes and electrons: Moments that heat has disordered would scatter the carriers and change their bands, which this calculation leaves out.

Wall time and hardware
VASP, r²SCAN+U, the density and the bands at 342 k-points, with their fit; 20 atoms; 11002 s on 16 CPUs (Intel Xeon @ 2.80GHz)
BoltzTraP2, four fits of the bands with their transport sums; 20 atoms; 17 s on 4 CPUs (AMD EPYC)
BoltzTraP2, one fit with the sums for the Hall factor; 20 atoms; 14 s on 16 CPUs (AMD EPYC)
